# The study of a defect in HSE06 for S1: Ba2Ge3Br16

Its self-consistent runs, the preliminary ones and those for corrections included. Energies and band edges depend on the cutoff and k-points, and different programs and functionals share no zero. A gap that is reported also takes in k-points off these meshes
| Program | Functional | Cutoff (eV) | Cell | Å³/atom | k-points | Energy (eV) | Band edges on its mesh (eV) | Pressure (GPa) | Largest force (eV/Å) |
| --- | --- | --- | --- | --- | --- | --- | --- | --- | --- |
| Our DFT code | r2scan+rvv10 | 500 | Ba4Ge6Br32 | 35.648 | 5 | −139035.55380 | 1.5654 4.2330 | −0.094 | 0.0550 |
| Our DFT code | r2scan+rvv10 | 500 | Ba4Ge6Br32 | 35.489 | 5 | −139035.55883 | 1.6224 4.2762 | −0.002 | 0.0023 |
| Our DFT code | r2scan+rvv10 | 500 | Ba4Ge6Br32 | 35.489 | 18 | −139035.55918 | 1.6223 4.2762 | −0.002 | 0.0023 |
| Our DFT code | r2scan (the frozen core as stored) | 500 | Ba4Ge6Br32 | 35.489 | 5 | −139096.68225 | 1.6334 4.2952 | 0.605 | 0.0333 |
| Our DFT code | r2scan (the frozen core as stored) | 500 | Ba4Ge6Br32 | 35.489 | 18 | −139096.68257 | 1.6333 4.2952 | 0.605 | 0.0332 |
| Our DFT code | r2scan (the frozen core as stored) | 500 | Ba4Ge6Br32 | 35.489 | 18 | −139096.68257 | 1.6333 4.2952 |  |  |
| Our DFT code | hse06 (the frozen core as stored) | 500 | Ba4Ge6Br32 | 35.489 | 3 | −138760.45184 | 1.2234 4.6127 |  |  |
| Our DFT code | r2scan (the frozen core as stored) | 500 | Ba4Ge6Br32 | 35.489 | 10 | −139096.68254 | 1.6333 4.2952 | 0.605 | 0.0333 |
| VASP | r2scan | 330 | Ba4Ge6Br32 | 35.489 | 10 | −662.75387 |  | 0.746 | 0.0633 |
| VASP | r2scan+rvv10 | 330 | Ba4Ge6Br32 | 35.489 | 10 | −654.21492 |  | 0.226 | 0.0693 |
| Our DFT code | r2scan | 500 | Ba4Ge6Br32 | 35.489 | 5 | −139096.66859 | 1.6384 4.3044 | 0.626 | 0.0257 |
| Our DFT code | r2scan | 500 | Ba4Ge6Br32 | 35.489 | 18 | −139096.66890 | 1.6383 4.3044 | 0.626 | 0.0257 |
| Our DFT code | r2scan | 500 | Ba4Ge6Br32 | 35.489 | 5 | −139096.66859 | 1.6384 4.3044 |  |  |
| Our DFT code | r2scan | 500 | Ba4Ge6Br32 | 35.489 | 7 | −139096.66882 | 1.6384 4.3044 |  |  |

Its other runs
| Program | Run | Functional | Cutoff or basis | Atoms | k-mesh | Charge | Energy (eV) | Levels round the gap (eV) |
| --- | --- | --- | --- | --- | --- | --- | --- | --- |
| VASP | supercell | pbesol | 300 eV | 84 | one point |  | −279.70608 | −0.667 −0.665 1.719 1.743 |
| VASP | supercell | pbesol | 300 eV | 84 | one point | +2 | −277.09508 | −0.829 −0.719 0.280 1.653 |
| VASP | supercell | pbesol | 300 eV | 84 | one point | +2 | −277.05334 | −0.800 −0.706 0.252 1.631 |
| VASP | supercell | pbesol | 300 eV | 84 | one point | +2 | −277.25476 | −0.828 −0.724 0.329 1.650 |
| VASP | supercell | pbesol | 300 eV | 84 | one point |  | −277.37153 | −0.597 −0.397 1.675 1.739 |
| VASP | supercell | pbesol | 300 eV | 84 | one point |  | −277.37320 | −0.612 −0.426 1.683 1.749 |
| VASP | supercell | pbesol | 300 eV | 84 | one point |  | −277.30037 | −0.644 −0.508 1.675 1.726 |
| VASP | supercell | pbesol | 300 eV | 84 | one point |  | −277.37118 | −0.590 −0.389 1.672 1.728 |
| VASP | supercell | pbesol | 300 eV | 84 | one point |  | −277.36751 | −0.597 −0.406 1.679 1.738 |
| VASP | supercell | pbesol | 300 eV | 84 | one point | +2 | −277.11386 | −0.823 −0.715 0.261 1.656 |
| VASP | supercell | pbesol | 300 eV | 84 | one point |  | −277.35810 | −0.639 −0.413 1.675 1.737 |
| VASP | supercell | pbesol | 300 eV | 84 | one point | +1 | −277.11720 | −0.609 −0.036 1.649 1.708; −0.801 −0.592 0.187 1.652 |
| VASP | supercell | pbesol | 300 eV | 84 | one point | +1 | −277.14475 | −0.655 −0.314 1.702 1.710; −0.785 −0.652 −0.025 1.706 |
| VASP | supercell | pbesol | 300 eV | 84 | one point | +1 | −277.12415 | −0.614 −0.052 1.632 1.690; −0.809 −0.597 0.168 1.635 |
| VASP | supercell | r2scan+rvv10 | 330 eV | 84 | one point |  | −1308.46904 | −0.941 −0.940 1.854 1.890 |
| VASP | supercell | r2scan+rvv10 | 330 eV | 84 | one point | +2 | −1289.62217 | −1.119 −0.928 0.284 1.825 |
| VASP | supercell | r2scan+rvv10 | 330 eV | 84 | one point |  | −1290.15195 | −0.781 −0.600 1.814 1.888 |
| VASP | supercell | r2scan+rvv10 | 330 eV | 84 | one point | +1 | −1289.78411 | −0.878 −0.586 1.849 1.940; −1.025 −0.874 0.013 1.852 |
| VASP | supercell | pbesol | 300 eV | 84 | one point |  | −279.69911 | −0.654 −0.653 1.716 1.737 |
| VASP | supercell | hse06 | 330 eV | 84 | one point | +2 | −319.21208 | −1.553 −1.351 0.585 2.191 |
| VASP | supercell | hse06 | 330 eV | 84 | one point |  | −321.57102 | −1.350 −1.349 2.200 2.232 |
| VASP | supercell | hse06 | 330 eV | 84 | one point | +1 | −319.20591 | −1.273 −0.838 2.208 2.303; −1.434 −1.268 0.245 2.214 |
| VASP | supercell | hse06 | 330 eV | 84 | one point |  | −319.53291 | −1.175 −0.900 2.162 2.231 |
